# Powder patterns and thermal motion: Cs3K4Hg9Au2Cl27, polymorph S13

DFT here is VASP in r²SCAN+rVV10.

The nominal charges in Cs3K4Hg9Au2Cl27 are Cs +1, K +1, Hg +2, Au +1 and Cl -1.

Conventional cell of polymorph S13 at 300 K, from DFT's static cell and the learned potential's expansion by zero-point and thermal motion together
| Space group | a (Å) | b | c | α (°) | β | γ |
| --- | --- | --- | --- | --- | --- | --- |
| P1 | 9.342 | 9.617 | 15.794 | 103.8 | 97.2 | 93.0 |

Its highest X-ray peaks from 2θ = 3.1° to 70°, simulated for a wavelength of 1.5406 Å and lines 0.12° wide, each given by the reflection that adds the most at its top, and how far the learned potential's own cell would shift that
| h k l | d (Å) | 2θ (°) | Peak's height (highest = 100) | Shift in 2θ (°) |
| --- | --- | --- | --- | --- |
| 1 0 1 | 7.438 | 11.89 | 100 | 0.10 |
| 1 2 −2 | 4.043 | 21.96 | 34 | −0.17 |
| 0 2 −3 | 3.946 | 22.52 | 27 | −0.15 |
| 2 0 2 | 3.719 | 23.91 | 38 | 0.20 |
| 1 1 −5 | 3.070 | 29.06 | 23 | −0.29 |
| −1 3 1 | 2.856 | 31.29 | 20 | 0.06 |

Mean square displacements in S13 at 300 K, in the learned potential (Å²)
| Cl | K | Cs | Au | Hg |
| --- | --- | --- | --- | --- |
| 0.0514 | 0.0467 | 0.0459 | 0.0492 | 0.0443 |

Limits and warnings
Texture, absorption, anomalous scattering and diffuse scattering are left out.
Neutrons are strongly absorbed by natural Hg, and that absorption is left out.
In S13 72% of the rms force at 300 K isn't harmonic, so its values at that temperature and above are rough.
No separate long-range electric term is added to the phonons, so the splitting of longitudinal from transverse optical modes is missing at Γ and rough near it.
